# Thermodynamic integration for S1: LiSn2Pd2Cl9

Its self-consistent runs, the preliminary ones and those for corrections included. Energies and band edges depend on the cutoff and k-points, and different programs and functionals share no zero
| Program | Functional | Cutoff (eV) | Cell | Å³/atom | k-points | Energy (eV) | Pressure (GPa) | Largest force (eV/Å) |
| --- | --- | --- | --- | --- | --- | --- | --- | --- |
| VASP | r2scan+rvv10 | 600 | Li1Pd2Sn2Cl9 | 26.305 | 18 | −161.87538 | 0.061 | 0.0155 |
| VASP | r2scan+rvv10 | 600 | Li2Pd4Sn4Cl18 | 25.658 | 4 | −322.16471 | 1.187 | 1.8924 |
| VASP | r2scan+rvv10 | 600 | Li2Pd4Sn4Cl18 | 33.213 | 6 | −308.62802 | 0.455 | 4.9658 |
| VASP | r2scan+rvv10 | 600 | Li2Pd4Sn4Cl18 | 38.423 | 4 | −308.69565 | −2.072 | 2.7482 |
| VASP | r2scan+rvv10 | 600 | Li2Pd4Sn4Cl18 | 34.356 | 4 | −310.44915 | 0.215 | 4.9442 |
| VASP | r2scan+rvv10 | 600 | Li2Pd4Sn4Cl18 | 39.368 | 4 | −312.87198 | −0.514 | 3.3457 |
| VASP | r2scan+rvv10 | 600 | Li2Pd4Sn4Cl18 | 30.072 | 6 | −314.06622 | −0.474 | 2.7551 |
| VASP | r2scan+rvv10 | 600 | Li2Pd4Sn4Cl18 | 28.730 | 4 | −320.69401 | 0.957 | 2.4500 |
| VASP | r2scan+rvv10 | 600 | Li2Pd4Sn4Cl18 | 28.218 | 4 | −320.56475 | 0.358 | 3.4437 |
| VASP | r2scan+rvv10 | 600 | Li2Pd4Sn4Cl18 | 39.345 | 4 | −307.98481 | 0.049 | 3.1028 |
| VASP | r2scan+rvv10 | 600 | Li2Pd4Sn4Cl18 | 30.692 | 6 | −317.55279 | −0.625 | 2.5929 |
| VASP | r2scan+rvv10 | 600 | Li2Pd4Sn4Cl18 | 42.934 | 4 | −309.90555 | −1.206 | 2.5012 |
| VASP | r2scan+rvv10 | 600 | Li2Pd4Sn4Cl18 | 27.834 | 4 | −321.64481 | 0.300 | 2.4490 |
| VASP | r2scan+rvv10 | 600 | Li2Pd4Sn4Cl18 | 26.298 | 4 | −322.33541 | 0.838 | 2.4369 |
| VASP | r2scan+rvv10 | 600 | Li2Pd4Sn4Cl18 | 29.197 | 6 | −321.31021 | −0.406 | 2.0031 |
| VASP | r2scan+rvv10 | 600 | Li2Pd4Sn4Cl18 | 30.454 | 4 | −313.30236 | −0.083 | 3.0066 |
| VASP | r2scan+rvv10 | 600 | Li2Pd4Sn4Cl18 | 35.990 | 4 | −310.49091 | −1.455 | 3.3156 |
| VASP | r2scan+rvv10 | 600 | Li2Pd4Sn4Cl18 | 31.778 | 4 | −309.42310 | −0.984 | 1.6962 |
